# Powder patterns and thermal motion: AlCrGaAgBr8O, polymorph S87

DFT here is VASP in r²SCAN+rVV10.

The nominal charges in AlCrGaAgBr8O are Al +3, Cr +3, Ga +3, Ag +1, Br -1 and O -2.

Conventional cell of polymorph S87 at 300 K, from DFT's static cell and the learned potential's expansion by zero-point and thermal motion together
| Space group | a (Å) | b | c | α (°) | β | γ |
| --- | --- | --- | --- | --- | --- | --- |
| P1 | 7.775 | 8.418 | 13.340 | 85.8 | 89.5 | 67.2 |

Its highest X-ray peaks from 2θ = 3.1° to 70°, simulated for a wavelength of 1.5406 Å and lines 0.12° wide, each given by the reflection that adds the most at its top, and how far the learned potential's own cell would shift that
| h k l | d (Å) | 2θ (°) | Peak's height (highest = 100) | Shift in 2θ (°) |
| --- | --- | --- | --- | --- |
| 0 1 0 | 7.736 | 11.43 | 100 | −0.01 |
| 1 2 −2 | 3.413 | 26.09 | 48 | 0.05 |
| 2 1 −2 | 3.326 | 26.78 | 82 | 0.07 |
| 2 1 3 | 2.939 | 30.38 | 47 | 0.12 |
| −1 2 1 | 2.928 | 30.51 | 58 | −0.06 |
| 1 3 −1 | 2.698 | 33.18 | 44 | 0.02 |

Mean square displacements in S87 at 300 K, in the learned potential (Å²)
| O | Al | Cr | Ga | Br | Ag |
| --- | --- | --- | --- | --- | --- |
| 0.0232 | 0.0242 | 0.0215 | 0.0247 | 0.0404 | 0.0637 |

Limits and warnings
Texture, absorption, anomalous scattering and diffuse scattering are left out.
The neutron pattern is the nuclei's alone, with no magnetic lines.
In S87 52% of the rms force at 600 K isn't harmonic, so its values at that temperature and above are rough.
For Ag in S87 59% of the rms force isn't harmonic at 300 K, so that element's motion is rough from there.
No separate long-range electric term is added to the phonons, so the splitting of longitudinal from transverse optical modes is missing at Γ and rough near it.




Further known sources of error: the mesh of k-points or wave vectors; the form of the fit or interpolation.